# Optical properties: Fe5Pd4O2F14, polymorph S6

The nominal charges in Fe5Pd4O2F14 are Fe +2, Pd +2, O -2 and F -1.

Optical properties of Fe5Pd4O2F14 in polymorph S6
Structure: S6 (P-1), 50 atoms
Spins: parallel, as relaxed; U − J: none
Method: independent electrons in r²SCAN+rVV10, with an assumed damping of 0.1 eV
Left out: excitons, local fields (not in the ±; a field response has them), transitions that need a phonon, spin–orbit coupling in the spectrum, bands over 30 eV up, transitions within an open shell, off-diagonal parts between bands
Not reliable: VASP's plasma energy along an axis with only two k-points, where symmetry can cancel the velocity, and so the anisotropy and the infrared along it
Not in the ±: the smearing and the few k-points, which can lower or raise VASP's plasma energy, in other structures often by over 10%
Not converged with the k-mesh: the plasma energy, and so the infrared



VASP, squared plasma energy along x, y, z (eV²; no gap; filling smeared by 0.2 eV)
2×2×2: 0.000, 0.000, 0.000
3×3×2: 0.066, 0.059, 0.029
4×4×2: 7.409, 4.009, 0.031
mean without 2×2×2, where symmetry cancels every velocity: 3.737, 2.034, 0.030
no free electrons' plasma edge (ε₁ is already positive at 0.1 eV) along: z

First and highest prominent peaks of the mean ε₂ between bands from 0.3 to 10 eV
1.72 eV: 3.27
4.44 eV: 3.56

Colour of reflected daylight (CIELAB)
L* 44, a* 4, b* 8

Values (of the mean spectrum of three close k-meshes; ± is their scatter, and at least the last digit; the free electrons' part leaves out the 2×2×2 mesh; the count along a₃ wasn't varied)
Plasma energy of the free electrons, as a root mean square (eV): 1.39 ± 1.22
Least principal plasma energy (eV): 0.17 ± 0.01
Greatest principal plasma energy (eV): 1.93 ± 1.73
Plasma edge along x, where ε₁ first rises through zero (eV): 1.14
Plasma edge along y, where ε₁ first rises through zero (eV): 0.91
Reflectance at 193 nm (%): 9.5 ± 0.4
Reflectance at 450 nm (%): 10.7 ± 0.6
Reflectance at 589 nm (%): 14.7 ± 10.4
Reflectance at 1550 nm (%): 36.9 ± 21.2

The same spectra with the 2×2×2 mesh left out altogether, with no new run: reflectance (%)




Wall time and hardware
r²SCAN+rVV10, self-consistent (for the spectrum), in VASP at 600 eV, 50 atoms of S6 (P-1), 50 k-points, 330 bands: 8927 s on 60 CPU cores (AMD EPYC)
r²SCAN+rVV10, dielectric function at the held density (for the spectrum), in VASP at 600 eV, 50 atoms of S6 (P-1), 8 k-points, 540 bands: 814 s on 60 CPU cores (AMD EPYC)
r²SCAN+rVV10, dielectric function at the held density (for the spectrum), in VASP at 600 eV, 50 atoms of S6 (P-1), 10 k-points, 540 bands: 1008 s on 60 CPU cores (AMD EPYC)
r²SCAN+rVV10, dielectric function at the held density (for the spectrum), in VASP at 600 eV, 50 atoms of S6 (P-1), 20 k-points, 540 bands: 1967 s on 60 CPU cores (AMD EPYC)

Further known sources of error: the limited number of empty bands.
